# Carrier masses: RbXeF3, polymorph S20

The nominal charges in RbXeF3 are Rb +1, Xe +2 and F -1.

Band edges (VASP, r²SCAN without spin–orbit coupling; interpolated by BoltzTraP2)
| State | Share that it stands for at 300 K | k-points | Valence top (eV) | Conduction bottom (eV) | Gap (eV) | Fit's miss at held-out points (meV) |
| --- | --- | --- | --- | --- | --- | --- |
| S20 | 1.00 | 164 | −1.137 | 1.146 | 2.283 | 2.3 |

Effective masses at 300 K and a net doping of 10¹⁷ per cm³, in mₑ (BoltzTraP2; the conductivity mass is the harmonic mean of three perpendicular axes; k and [u v w], a lattice direction within 8°, refer to the cell that was run, which may be oblique and unlike the conventional one, and directions in round brackets are Cartesian in its frame; ± is the largest change with a tenth of the k-points left out)
| State | Carriers | Edge's character in the run that relaxed the cell | Edge at k | Valleys there, with spin | Band's width (eV) | Conductivity mass | Lightest | Heaviest | Density-of-states mass |
| --- | --- | --- | --- | --- | --- | --- | --- | --- | --- |
| S20 | holes | F p 90% | (0, 0, 0.5) | 4 | 0.33 | 2.99 ± 0.01 | 1.0 along [0 1 0] | over 30 along [0 0 1] | 9.0 |
| S20 | electrons | Xe p 52%, F p 38% | (0.238, −0.403, 0) | 4 | 0.51 | 2.74 ± 0.01 | 1.2 along [−1 2 0] | over 30 along [0 0 1] | 4.3 |

The undoped crystal, with the gap for atoms at rest widened by 4.03 eV, as the dielectric-dependent hybrid of r²SCAN widens it
| State | T (K) | Gap (eV) | N_c (per cm³) | N_v (per cm³) | Carriers of each kind (per cm³) |
| --- | --- | --- | --- | --- | --- |
| S20 | 300 | 6.31 | 2.3×10²⁰ | 6.7×10²⁰ | 3.7×10⁻³³ |
| S20 | 600 | 6.31 | 7.0×10²⁰ | 1.8×10²¹ | 3.5×10⁻⁶ |
| S20 | 900 | 6.31 | 1.4×10²¹ | 3.7×10²¹ | 4700 |

No mobility from the Boltzmann equation
For holes and electrons: It would need the static permittivity and the elastic constants of this cell from DFT.

Wall time and hardware
VASP, r²SCAN, the density and the bands at 164 k-points, with their fit; 20 atoms; 1404 s on 16 CPUs (Intel Xeon)
BoltzTraP2, four fits of the bands with their transport sums; 20 atoms; 32 s on 4 CPUs (AMD EPYC)
BoltzTraP2, one fit with the sums for the Hall factor; 20 atoms; 27 s on 16 CPUs (Intel Xeon @ 2.80GHz)
